# The filling of voids for S4: Zr2Si3Se9O

Its self-consistent runs, the preliminary ones and those for corrections included. Energies and band edges depend on the cutoff and k-points, and different programs and functionals share no zero
| Program | Functional | Cutoff (eV) | Cell | Å³/atom | k-points | Energy (eV) | Pressure (GPa) | Largest force (eV/Å) |
| --- | --- | --- | --- | --- | --- | --- | --- | --- |
| VASP | r2scan+rvv10 (spin) | 500 | Zr4Si6O2Se18 | 26.376 | 6 | −449.56162 |  | 0.0679 |
| VASP | r2scan+rvv10 | 600 | Zr4Si6O2Se18 | 26.400 | 6 | −449.65817 | −0.002 | 0.0125 |
| VASP | r2scan+rvv10 | 600 | Zr4Si6O2Se18 | 26.400 | 18 | −449.77908 | −0.041 | 0.0264 |
| VASP | r2scan+rvv10 (spin) | 500 | Zr4Si6O2Se18Na1 | 25.471 | 6 | −454.36889 |  | 0.3265 |
| VASP | r2scan+rvv10 (spin) | 600 | Zr4Si6O2Se18Na1 | 25.390 | 9 | −454.52728 | 0.004 | 0.0101 |
| VASP | r2scan+rvv10 (spin) | 500 | Zr4Si6O2Se18Na1 | 25.476 | 6 | −454.36626 |  | 0.3308 |
| VASP | r2scan+rvv10 (spin) | 600 | Zr4Si6O2Se18Na1 | 25.387 | 9 | −454.52728 | 0.006 | 0.0126 |
| VASP | r2scan+rvv10 (spin) | 500 | Zr4Si6O2Se18Na1 | 25.387 | 6 | −454.41664 |  | 0.0475 |
| VASP | r2scan+rvv10 (spin) | 600 | Zr4Si6O2Se18Na1 | 25.386 | 14 | −454.52528 | −0.001 | 0.0033 |
| VASP | r2scan+rvv10 | 500 | Zr4Si6O2Se18Na1 | 25.386 | 14 | −454.42110 |  | 0.0201 |
| VASP | r2scan+rvv10 (spin) | 500 | Zr4Si6O2Se18Na1 | 25.386 | 14 | −454.43083 |  | 0.0069 |
| VASP | r2scan+rvv10 (spin) | 600 | Zr4Si6O2Se18Na1 | 25.380 | 30 | −454.52133 | −0.008 | 0.0050 |
| VASP | r2scan+rvv10 | 600 | Zr4Si6O2Se18Na1 | 25.372 | 30 | −454.51716 | −0.001 | 0.0077 |
| VASP | r2scan+rvv10 (spin) | 600 | Zr4Si6O2Se18Na1 | 25.380 | 30 | −454.52133 | 0.013 | 0.0054 |
